# A pull to the peak of the stress for F1-1: BaReMo5

Its self-consistent runs, the preliminary ones and those for corrections included. Energies and band edges depend on the cutoff and k-points, and different programs and functionals share no zero
| Program | Functional | Cutoff (eV) | Cell | Å³/atom | k-points | Energy (eV) | Pressure (GPa) | Largest force (eV/Å) |
| --- | --- | --- | --- | --- | --- | --- | --- | --- |
| Our DFT code | r2scan+rvv10 | 500 | Ba6Mo30Re6 | 21.639 | 15 | −250021.88872 | −0.001 | 0.0038 |
| Our DFT code | r2scan+rvv10 | 500 | Ba6Mo30Re6 | 21.639 | 25 | −250021.93181 | −0.007 | 0.0433 |
| Our DFT code | r2scan+rvv10 | 500 | Ba6Mo30Re6 | 21.733 | 31 | −250021.84157 | −0.793 | 0.0017 |
| Our DFT code | r2scan+rvv10 | 500 | Ba6Mo30Re6 | 21.955 | 31 | −250021.77109 | −1.907 | 0.0008 |
| Our DFT code | r2scan+rvv10 | 500 | Ba6Mo30Re6 | 21.946 | 31 | −250021.83346 | −0.941 | 0.0013 |
| Our DFT code | r2scan+rvv10 | 500 | Ba6Mo30Re6 | 21.677 | 31 | −250021.84193 | −0.765 | 0.0004 |
| Our DFT code | r2scan+rvv10 | 500 | Ba6Mo30Re6 | 21.775 | 31 | −250020.94575 | −2.701 | 0.0003 |
| Our DFT code | r2scan+rvv10 | 500 | Ba6Mo30Re6 | 21.739 | 31 | −250020.94694 | −2.818 | 0.0019 |
| Our DFT code | r2scan+rvv10 | 500 | Ba6Mo30Re6 | 21.778 | 31 | −250018.39204 | −4.921 | 0.0096 |
| Our DFT code | r2scan+rvv10 | 500 | Ba6Mo30Re6 | 21.950 | 31 | −250018.39328 | −4.965 | 0.0088 |
| Our DFT code | r2scan+rvv10 | 500 | Ba6Mo30Re6 | 21.896 | 31 | −250018.39371 | −4.959 | 0.0023 |
| Our DFT code | r2scan+rvv10 | 500 | Ba6Mo30Re6 | 22.011 | 31 | −250014.86832 | −6.144 | 0.0032 |
| Our DFT code | r2scan+rvv10 | 500 | Ba6Mo30Re6 | 22.055 | 31 | −250014.87020 | −6.033 | 0.0050 |
| Our DFT code | r2scan+rvv10 | 500 | Ba6Mo30Re6 | 22.178 | 31 | −250011.23043 | −5.880 | 0.0027 |
| Our DFT code | r2scan+rvv10 | 500 | Ba6Mo30Re6 | 22.268 | 31 | −250011.24243 | −5.681 | 0.0076 |
| Our DFT code | r2scan+rvv10 | 500 | Ba6Mo30Re6 | 22.186 | 31 | −250011.24356 | −5.483 | 0.0023 |
| Our DFT code | r2scan+rvv10 | 500 | Ba6Mo30Re6 | 21.980 | 31 | −250016.70031 | −5.626 | 0.0013 |
| Our DFT code | r2scan+rvv10 | 500 | Ba6Mo30Re6 | 22.125 | 31 | −250013.00801 | −5.921 | 0.0012 |
| Our DFT code | r2scan+rvv10 | 500 | Ba6Mo30Re6 | 22.019 | 31 | −250015.79527 | −5.869 | 0.0062 |
